# A pull to the peak of the stress for S4: NaZn2AsSe

Its self-consistent runs, the preliminary ones and those for corrections included. Energies and band edges depend on the cutoff and k-points, and different programs and functionals share no zero. A gap that is reported also takes in k-points off these meshes
| Program | Functional | Cutoff (eV) | Cell | Å³/atom | k-points | Energy (eV) | Band edges on its mesh (eV) | Pressure (GPa) | Largest force (eV/Å) |
| --- | --- | --- | --- | --- | --- | --- | --- | --- | --- |
| Our DFT code | r2scan+rvv10 | 500 | Na2Zn4As2Se2 | 21.154 | 50 | −36961.70942 | 7.4173 8.2157 | −0.352 | 0.0014 |
| Our DFT code | r2scan+rvv10 | 500 | Na2Zn4As2Se2 | 21.376 | 50 | −36961.69956 | 7.2257 8.0465 | −0.927 | 0.0010 |
| Our DFT code | r2scan+rvv10 | 500 | Na2Zn4As2Se2 | 21.355 | 50 | −36961.70956 | 7.3185 8.1024 | −0.634 | 0.0019 |
| Our DFT code | r2scan+rvv10 | 500 | Na2Zn4As2Se2 | 21.153 | 50 | −36961.70752 | 7.4195 8.2150 | −0.354 | 0.0003 |
| Our DFT code | r2scan+rvv10 | 500 | Na2Zn4As2Se2 | 21.222 | 50 | −36961.71081 | 7.4035 8.1872 | −0.388 | 0.0004 |
| Our DFT code | r2scan+rvv10 | 500 | Na2Zn4As2Se2 | 21.690 | 50 | −36961.59785 | 7.3003 7.8520 | −1.314 | 0.0012 |
| Our DFT code | r2scan+rvv10 | 500 | Na2Zn4As2Se2 | 21.561 | 50 | −36961.60940 | 7.2902 7.8920 | −1.356 | 0.0016 |
| Our DFT code | r2scan+rvv10 | 500 | Na2Zn4As2Se2 | 21.536 | 50 | −36961.60946 | 7.3021 7.9057 | −1.322 | 0.0008 |
| Our DFT code | r2scan+rvv10 | 500 | Na2Zn4As2Se2 | 21.929 | 50 | −36961.32457 |  | −2.198 | 0.0022 |
| Our DFT code | r2scan+rvv10 | 500 | Na2Zn4As2Se2 | 21.974 | 50 | −36961.32527 |  | −2.306 | 0.0044 |
| Our DFT code | r2scan+rvv10 | 500 | Na2Zn4As2Se2 | 22.386 | 50 | −36960.93300 |  | −2.592 | 0.0045 |
| Our DFT code | r2scan+rvv10 | 500 | Na2Zn4As2Se2 | 22.467 | 50 | −36960.93433 |  | −2.764 | 0.0071 |
| Our DFT code | r2scan+rvv10 | 500 | Na2Zn4As2Se2 | 22.940 | 50 | −36960.52095 |  | −2.567 | 0.0022 |
| Our DFT code | r2scan+rvv10 | 500 | Na2Zn4As2Se2 | 22.940 | 102 | −36960.52240 |  | −2.564 | 0.0041 |
| Our DFT code | r2scan+rvv10 | 500 | Na2Zn4As2Se2 | 23.056 | 102 | −36960.52362 |  | −2.772 | 0.0072 |
| Our DFT code | r2scan+rvv10 | 500 | Na2Zn4As2Se2 | 23.631 | 50 | −36960.11963 |  | −2.555 | 0.0037 |
| Our DFT code | r2scan+rvv10 | 500 | Na2Zn4As2Se2 | 23.657 | 50 | −36960.12011 |  | −2.634 | 0.0078 |
| Our DFT code | r2scan+rvv10 | 500 | Na2Zn4As2Se2 | 23.359 | 50 | −36960.31833 |  | −2.739 | 0.0074 |
| Our DFT code | r2scan+rvv10 | 500 | Na2Zn4As2Se2 | 23.359 | 102 | −36960.31974 |  | −2.737 | 0.0066 |
